# A search for the easiest hydrolysis for F3-1: DyZnBi2Cl11

Its self-consistent runs, the preliminary ones and those for corrections included. Energies and band edges depend on the cutoff and k-points, and different programs and functionals share no zero
| Program | Functional | Cutoff (eV) | Cell | Å³/atom | k-points | Energy (eV) | Pressure (GPa) | Largest force (eV/Å) |
| --- | --- | --- | --- | --- | --- | --- | --- | --- |
| VASP | r2scan+rvv10 (spin) | 500 | Bi2Cl6 | 27.472 | 11 | −159.80792 |  | 0.0379 |
| VASP | r2scan+rvv10 | 600 | Bi2Cl6 | 25.736 | 8 | −159.85772 | 0.056 | 0.0153 |
| VASP | r2scan+rvv10 | 600 | Bi2Cl6 | 25.736 | 28 | −159.86135 | 0.116 | 0.0211 |
| VASP | r2scan+rvv10 (spin, 4f in the core) | 500 | Dy2Cl6 | 25.466 | 12 | −119.32557 |  | 0.3167 |
| VASP | r2scan+rvv10 (4f in the core) | 600 | Dy2Cl6 | 23.527 | 9 | −119.43263 | 0.001 | 0.0030 |
| VASP | r2scan+rvv10 (4f in the core) | 600 | Dy2Cl6 | 23.489 | 10 | −119.43555 | 0.009 | 0.0007 |
| VASP | r2scan+rvv10 (4f in the core) | 600 | Dy2Cl6 | 23.489 | 28 | −119.43554 | 0.112 | 0.0007 |
| VASP | r2scan+rvv10 (spin) | 500 | Zn2Cl4 | 25.103 | 9 | −48.35465 |  | 0.0383 |
| VASP | r2scan+rvv10 | 600 | Zn2Cl4 | 23.543 | 6 | −48.38712 | 0.016 | 0.0026 |
| VASP | r2scan+rvv10 | 600 | Zn2Cl4 | 23.543 | 24 | −48.38867 | 0.078 | 0.0032 |
| VASP | r2scan+rvv10 | 600 | O1H2 | 650.000 | 1 | −15.06426 | −0.002 | 0.0012 |
| VASP | r2scan+rvv10 | 600 | Cl1H1 | 975.000 | 1 | −10.09777 | −0.000 | 0.0006 |
| VASP | r2scan+rvv10 | 600 | Cl1H1 | 975.000 | 1 | −10.09776 | −0.000 | 0.0006 |
| VASP | r2scan+rvv10 (spin, 4f in the core) | 500 | Dy2H4Cl2O4 | 11.893 | 13 | −140.00452 |  | 0.4137 |
| VASP | r2scan+rvv10 (4f in the core) | 600 | Dy2H4Cl2O4 | 11.542 | 13 | −140.06760 | 0.005 | 0.0209 |
| VASP | r2scan+rvv10 (4f in the core) | 600 | Dy2H4Cl2O4 | 11.542 | 44 | −140.06778 | −0.020 | 0.0210 |
| VASP | r2scan+rvv10 (spin) | 500 | Bi2Cl6 | 25.222 | 12 | −159.81692 |  | 0.1250 |
| VASP | r2scan+rvv10 | 600 | Bi2Cl6 | 25.045 | 8 | −159.82542 | 0.106 | 0.0078 |
| VASP | r2scan+rvv10 | 600 | Bi2Cl6 | 25.045 | 28 | −159.83934 | 0.066 | 0.0141 |
| VASP | r2scan+rvv10 (spin) | 500 | Zn12Cl24 | 26.457 | 4 | −289.82861 |  | 0.0721 |
| VASP | r2scan+rvv10 | 600 | Zn12Cl24 | 23.931 | 3 | −290.22994 | 0.002 | 0.0191 |
| VASP | r2scan+rvv10 | 600 | Zn12Cl24 | 23.931 | 11 | −290.23429 | 0.051 | 0.0182 |
| VASP | r2scan+rvv10 (spin, 4f in the core) | 500 | Dy4H8Cl4O8 | 11.714 | 8 | −279.86356 |  | 1.3535 |
| VASP | r2scan+rvv10 (4f in the core) | 600 | Dy4H8Cl4O8 | 11.598 | 6 | −280.14453 | 0.022 | 0.0245 |
| VASP | r2scan+rvv10 (4f in the core) | 600 | Dy4H8Cl4O8 | 11.598 | 24 | −280.14792 | −0.016 | 0.0248 |
